# Excerpts of the DFT runs: Lu3B8Sb5O24

Calculated with VASP (r²SCAN+rVV10).

The nominal charges in Lu3B8Sb5O24 are Lu +3, B +3, Sb +3 and O -2.

VASP, the last line of OSZICAR for every state that had DFT:
polymorph F1, state F1-1, 40 atoms: 1 F= -.53438834E+03 E0= -.53438834E+03  d E =-.381031E-48
    E0 / atoms = -534.38834 / 40 = -13.35971 eV
polymorph S11, state S11, 40 atoms: 1 F= -.53437110E+03 E0= -.53437110E+03  d E =-.617346E-44
    E0 / atoms = -534.37110 / 40 = -13.35928 eV
polymorph S26, state S26, 40 atoms: 1 F= -.53433188E+03 E0= -.53433188E+03  d E =-.121463E-44
    E0 / atoms = -534.33188 / 40 = -13.35830 eV
polymorph S56, state S56, 40 atoms: 1 F= -.53426872E+03 E0= -.53426872E+03  d E =-.410716E-28
    E0 / atoms = -534.26872 / 40 = -13.35672 eV
polymorph S44, state S44, 40 atoms: 1 F= -.53426042E+03 E0= -.53426042E+03  d E =-.284599E-43
    E0 / atoms = -534.26042 / 40 = -13.35651 eV
polymorph S75, state S75, 40 atoms: 1 F= -.53421964E+03 E0= -.53421964E+03  d E =-.536686E-35
    E0 / atoms = -534.21964 / 40 = -13.35549 eV
polymorph F2, state F2-1, 40 atoms: 1 F= -.53420585E+03 E0= -.53420585E+03  d E =-.261543E-11
    E0 / atoms = -534.20585 / 40 = -13.35515 eV
polymorph F3, state F3-1, 40 atoms: 1 F= -.53414407E+03 E0= -.53414407E+03  d E =-.141519E-11
    E0 / atoms = -534.14407 / 40 = -13.35360 eV
polymorph S19, state S19, 40 atoms: 1 F= -.53407279E+03 E0= -.53407279E+03  d E =-.529501E-38
    E0 / atoms = -534.07279 / 40 = -13.35182 eV
polymorph S10, state S10, 40 atoms: 1 F= -.53406705E+03 E0= -.53406705E+03  d E =-.225039E-58
    E0 / atoms = -534.06705 / 40 = -13.35168 eV
polymorph S107, state S107, 40 atoms: 1 F= -.53404656E+03 E0= -.53404656E+03  d E =-.113740E-41
    E0 / atoms = -534.04656 / 40 = -13.35116 eV
polymorph S91, state S91, 40 atoms: 1 F= -.53402521E+03 E0= -.53402521E+03  d E =-.118013E-59
    E0 / atoms = -534.02521 / 40 = -13.35063 eV
polymorph S15, state S15, 40 atoms: 1 F= -.53401882E+03 E0= -.53401882E+03  d E =-.211584E-51
    E0 / atoms = -534.01882 / 40 = -13.35047 eV
polymorph S21, state S21, 40 atoms: 1 F= -.53396917E+03 E0= -.53396917E+03  d E =-.291105E-23
    E0 / atoms = -533.96917 / 40 = -13.34923 eV
polymorph S521, state S521, 40 atoms: 1 F= -.53345424E+03 E0= -.53345424E+03  d E =-.237283E-18
    E0 / atoms = -533.45424 / 40 = -13.33636 eV
polymorph F2, state F2-4, 40 atoms: 1 F= -.53324956E+03 E0= -.53324956E+03  d E =-.316614E-56
    E0 / atoms = -533.24956 / 40 = -13.33124 eV
polymorph F1, state F1-SQS, 40 atoms: 1 F= -.52983645E+03 E0= -.52983645E+03  d E =-.576535E-33
    E0 / atoms = -529.83645 / 40 = -13.24591 eV
The same for the competing phases that are in no reaction up to 1200 K:
B2O3, 15 atoms: 1 F= -.13436684E+03 E0= -.13436684E+03  d E =-.617138E-17
    E0 / atoms = -134.36684 / 15 = -8.95779 eV

VASP's OSZICAR for state S11:
       N       E                     dE             d eps       ncg     rms          rms(c)
DAV:   1    -0.534010497948E+03   -0.53401E+03   -0.64324E+00  8824   0.538E+01    0.264E+00
DAV:   2    -0.534073208033E+03   -0.62710E-01   -0.24553E+00  9808   0.270E+01    0.115E+00
DAV:   3    -0.534310654753E+03   -0.23745E+00   -0.26016E+00 11376   0.808E+00    0.112E+00
DAV:   4    -0.534333112354E+03   -0.22458E-01   -0.28479E-01 10472   0.738E+00    0.687E-01
DAV:   5    -0.534342042900E+03   -0.89305E-02   -0.97719E-02  9864   0.438E+00    0.338E-01
DAV:   6    -0.534353173311E+03   -0.11130E-01   -0.11943E-01 10504   0.322E+00    0.125E-01
DAV:   7    -0.534366357520E+03   -0.13184E-01   -0.13486E-01 11408   0.185E+00    0.217E-01
DAV:   8    -0.534369896622E+03   -0.35391E-02   -0.36437E-02 11168   0.102E+00    0.160E-01
DAV:   9    -0.534371450059E+03   -0.15534E-02   -0.14796E-02  9432   0.569E-01    0.218E-01
DAV:  10    -0.534371605027E+03   -0.15497E-03   -0.26798E-03  8416   0.782E-01    0.229E-01
DAV:  11    -0.534371518347E+03    0.86680E-04   -0.90506E-04  8776   0.814E-01    0.216E-01
DAV:  12    -0.534371521250E+03   -0.29034E-05   -0.93726E-04  8648   0.440E-01    0.219E-01
DAV:  13    -0.534371619155E+03   -0.97904E-04   -0.14295E-03  8576   0.191E-01    0.219E-01
DAV:  14    -0.534371725320E+03   -0.10617E-03   -0.74869E-04  7528   0.152E-01    0.211E-01
DAV:  15    -0.534371698813E+03    0.26507E-04   -0.94139E-05  6416   0.134E-01    0.214E-01
DAV:  16    -0.534371538447E+03    0.16037E-03   -0.26420E-05  5352   0.205E-01    0.206E-01
DAV:  17    -0.534371384034E+03    0.15441E-03   -0.35025E-05  5528   0.181E-01    0.193E-01
DAV:  18    -0.534371334377E+03    0.49657E-04   -0.26471E-05  4896   0.122E-01    0.186E-01
DAV:  19    -0.534371320143E+03    0.14234E-04   -0.15586E-05  4448   0.976E-02    0.181E-01
DAV:  20    -0.534371296987E+03    0.23155E-04   -0.33966E-05  4832   0.736E-02    0.177E-01
DAV:  21    -0.534371310973E+03   -0.13985E-04   -0.88007E-05  6408   0.547E-02    0.180E-01
DAV:  22    -0.534371268335E+03    0.42637E-04   -0.14508E-05  4280   0.113E-01    0.174E-01
DAV:  23    -0.534371220255E+03    0.48080E-04   -0.11244E-05  4048   0.152E-01    0.165E-01
DAV:  24    -0.534371089926E+03    0.13033E-03   -0.76769E-05  5480   0.403E-01    0.143E-01
DAV:  25    -0.534371095523E+03   -0.55978E-05   -0.63770E-05  5736   0.521E-02
   1 F= -.53437110E+03 E0= -.53437110E+03  d E =-.617346E-44

VASP's OUTCAR for state S11, positions and forces, with the atoms in the order B B B B B B B B O O O O O O O O O O O O O O O O O O O O O O O O Sb Sb Sb Sb Sb Lu Lu Lu:
 POSITION                                       TOTAL-FORCE (eV/Angst)
 -----------------------------------------------------------------------------------
      4.85681      6.55676      2.20700         0.001564     -0.002487      0.001111
      3.74189      2.90123      2.27917         0.000890      0.001286     -0.007215
      9.34901      6.73567      2.28773         0.000486      0.003033     -0.002005
      8.06364      2.90458      2.26394         0.000582     -0.001374      0.002062
     10.57913      7.66800      6.05669         0.000651      0.000563     -0.001841
      6.08379      7.50770      6.02071        -0.001487      0.003331     -0.003534
      5.05580      3.84032      6.00763         0.002433     -0.000167     -0.005273
      9.21738      3.80763      6.07941         0.000633     -0.000303      0.000001
      6.28163      6.56306      6.93486         0.002046      0.000806      0.001827
      8.67011      3.06605      7.09784         0.003200     -0.004422     -0.001005
      9.51755      7.76033      6.95498         0.002137      0.001584      0.000877
      4.08893      4.06577      6.90766        -0.001452      0.001506      0.010885
      4.69576      7.00856      0.90607         0.002804      0.000061     -0.003055
      9.88787      6.27800      1.08292         0.000907     -0.005717      0.002915
      9.16856      2.16938      2.42916        -0.000378     -0.003838      0.001773
      9.03873      8.08810      2.31960         0.002318     -0.003137     -0.000069
      3.24195      4.15037      2.45956        -0.004203     -0.004660     -0.002102
      3.86635      2.54579      0.91924         0.010315      0.007856      0.019285
      6.03781      5.82964      2.39677        -0.003322     -0.001804     -0.000936
      8.03442      3.80079      1.17656         0.001964     -0.000021      0.000327
      3.98231      1.97126      3.23922        -0.005461      0.002614     -0.009433
      9.17163      5.96139      3.37223         0.000284     -0.003302      0.002204
      3.98920      6.88500      3.18957        -0.000040      0.000634     -0.001882
      6.92960      2.91212      3.08090         0.003460      0.002402     -0.001140
      6.13281      3.00415      6.19702        -0.000773      0.005202     -0.000675
      9.27006      5.19400      6.18067         0.002737      0.002980     -0.000887
      4.99581      4.51417      4.78195        -0.009117      0.000881      0.001925
      6.24528      7.26121      4.66633        -0.002709      0.001675      0.001976
     11.56856      6.75423      6.15615         0.000640     -0.004463     -0.002469
      9.86995      3.29506      5.01293         0.002272      0.000722     -0.003610
      5.63365      8.81069      6.23795        -0.000754     -0.000699      0.000226
     10.56231      8.53963      4.97224         0.007113     -0.003321      0.004494
      4.47429      0.68507      0.31138        -0.004317     -0.004987     -0.000793
      6.25213      4.33480      0.23256        -0.004019     -0.001089      0.001880
      0.47466      0.22511      0.35281         0.003951      0.008487      0.000365
      6.14857      1.33128      4.06699        -0.005702      0.002403      0.000430
      6.80214      5.33648      4.17598         0.005462     -0.004128      0.003206
      2.09336      4.06157      0.45271        -0.006606      0.002760     -0.003521
      2.06918      1.22626      4.15430        -0.008774      0.003536     -0.005865
      2.88259      5.23739      4.42707         0.000265     -0.004403     -0.000459
 -----------------------------------------------------------------------------------
    total drift:                                0.001822     -0.001885     -0.012156
